# A search for the easiest hydrolysis for F1-1: Ti6Sn2PbBr36

Its self-consistent runs, the preliminary ones and those for corrections included. Energies and band edges depend on the cutoff and k-points, and different programs and functionals share no zero
| Program | Functional | Cutoff (eV) | Cell | Å³/atom | k-points | Energy (eV) | Pressure (GPa) | Largest force (eV/Å) |
| --- | --- | --- | --- | --- | --- | --- | --- | --- |
| VASP | r2scan+rvv10 (spin) | 500 | Pb4Br8 | 31.817 | 8 | −339.42451 |  | 0.0451 |
| VASP | r2scan+rvv10 | 600 | Pb4Br8 | 30.312 | 6 | −339.47095 | 0.033 | 0.0109 |
| VASP | r2scan+rvv10 | 600 | Pb4Br8 | 30.312 | 18 | −339.50761 | −0.004 | 0.0193 |
| VASP | r2scan+rvv10 (spin) | 500 | Sn4Br16 | 39.687 | 5 | −321.05590 |  | 0.0317 |
| VASP | r2scan+rvv10 | 600 | Sn4Br16 | 35.707 | 4 | −321.23352 | 0.044 | 0.0180 |
| VASP | r2scan+rvv10 | 600 | Sn4Br16 | 35.707 | 13 | −321.25049 | 0.040 | 0.0209 |
| VASP | r2scan+rvv10 (spin) | 500 | Ti8Br32 | 38.163 | 2 | −590.49854 |  | 0.1229 |
| VASP | r2scan+rvv10 | 600 | Ti8Br32 | 34.184 | 2 | −590.97671 | −0.008 | 0.0017 |
| VASP | r2scan+rvv10 | 600 | Ti8Br32 | 34.184 | 4 | −590.97827 | 0.026 | 0.0019 |
| VASP | r2scan+rvv10 | 600 | O1H2 | 650.000 | 1 | −15.06425 | −0.002 | 0.0013 |
| VASP | r2scan+rvv10 | 600 | O1H2 | 650.000 | 1 | −15.06427 | −0.002 | 0.0012 |
| VASP | r2scan+rvv10 | 600 | H1Br1 | 975.000 | 1 | −16.70240 | −0.000 | 0.0005 |
| VASP | r2scan+rvv10 (spin) | 500 | Ti4O8 | 10.222 | 16 | −146.40333 |  | 0.0331 |
| VASP | r2scan+rvv10 | 600 | Ti4O8 | 10.145 | 12 | −146.45188 | 0.024 | 0.0081 |
| VASP | r2scan+rvv10 | 600 | Ti4O8 | 10.145 | 39 | −146.45347 | 0.033 | 0.0082 |
